# Tests for magnetic moments: Li5H2NO2

The nominal charges in Li5H2NO2 are Li +1, H +1, N -3 and O -2.

Our DFT code, spin-polarised r²SCAN, polymorph S1, seeded moments: parallel (some lines and columns)
Crystal: 40 atoms, lattice volume = 312.851 Å³
Starting moments: Σ|m| = 40 μB on 40 of 40 sites
SCF iter   1: F=-10336.694463 eV  dr2=3.35e1  M=0.000 μB ∫|m|=2.547 μB
SCF iter   2: F=-10348.304758 eV  dr2=1.07e1  M=0.000 μB ∫|m|=1.837 μB
SCF iter  10: F=-10353.072542 eV  dr2=3.07e-5  M=0.000 μB ∫|m|=0.025 μB
SCF iter  18: F=-10353.072616 eV  dr2=1.41e-11  M=0.000 μB ∫|m|=0.000 μB
SCF converged after 18 iterations
Magnetization: 0.0000 μB (68.0000 up, 68.0000 down)
Absolute magnetization: 0.0000 μB (∫|ρ↑−ρ↓|, with the PAW one-centre terms)
E sigma→0 (E₀):  -10353.072616 eV

Our DFT code, spin-polarised r²SCAN, polymorph S1, seeded moments: opposed 1 (some lines and columns)
Crystal: 40 atoms, lattice volume = 312.851 Å³
Starting moments: Σ|m| = 40 μB on 40 of 40 sites
SCF iter   1: F=-10336.704117 eV  dr2=3.20e1  M=0.000 μB ∫|m|=4.704 μB
SCF iter   2: F=-10347.542571 eV  dr2=1.07e1  M=0.000 μB ∫|m|=3.921 μB
SCF iter  10: F=-10353.070351 eV  dr2=5.60e-5  M=0.000 μB ∫|m|=0.192 μB
SCF iter  19: F=-10353.072616 eV  dr2=1.05e-11  M=0.000 μB ∫|m|=0.000 μB
SCF converged after 19 iterations
Magnetization: 0.0000 μB (68.0000 up, 68.0000 down)
Absolute magnetization: 0.0000 μB (∫|ρ↑−ρ↓|, with the PAW one-centre terms)
E sigma→0 (E₀):  -10353.072616 eV

Our DFT code, spin-polarised r²SCAN, polymorph S1, seeded moments: opposed 2 (some lines and columns)
Crystal: 40 atoms, lattice volume = 312.851 Å³
Starting moments: Σ|m| = 40 μB on 40 of 40 sites
SCF iter   1: F=-10336.785806 eV  dr2=3.20e1  M=0.000 μB ∫|m|=3.981 μB
SCF iter   2: F=-10347.625746 eV  dr2=1.07e1  M=0.000 μB ∫|m|=3.307 μB
SCF iter  10: F=-10353.071245 eV  dr2=1.80e-5  M=0.000 μB ∫|m|=0.141 μB
SCF iter  19: F=-10353.072616 eV  dr2=6.91e-12  M=0.000 μB ∫|m|=0.000 μB
SCF converged after 19 iterations
Magnetization: 0.0000 μB (68.0000 up, 68.0000 down)
Absolute magnetization: 0.0000 μB (∫|ρ↑−ρ↓|, with the PAW one-centre terms)
E sigma→0 (E₀):  -10353.072616 eV

Our DFT code, spin-polarised r²SCAN, polymorph S27, seeded moments: parallel (some lines and columns)
Crystal: 60 atoms, lattice volume = 466.480 Å³
Starting moments: Σ|m| = 60 μB on 60 of 60 sites
SCF iter   1: F=-15507.844675 eV  dr2=4.53e1  M=0.000 μB ∫|m|=3.873 μB
SCF iter   2: F=-15523.378833 eV  dr2=1.45e1  M=0.000 μB ∫|m|=2.779 μB
SCF iter  10: F=-15529.511242 eV  dr2=3.26e-5  M=0.000 μB ∫|m|=0.034 μB
SCF iter  18: F=-15529.511334 eV  dr2=2.05e-11  M=0.000 μB ∫|m|=0.000 μB
SCF converged after 18 iterations
Magnetization: 0.0000 μB (102.0000 up, 102.0000 down)
Absolute magnetization: 0.0000 μB (∫|ρ↑−ρ↓|, with the PAW one-centre terms)
E sigma→0 (E₀):  -15529.511334 eV

Our DFT code, spin-polarised r²SCAN, polymorph S27, seeded moments: opposed 1 (some lines and columns)
Crystal: 60 atoms, lattice volume = 466.480 Å³
Starting moments: Σ|m| = 60 μB on 60 of 60 sites
SCF iter   1: F=-15507.884814 eV  dr2=4.29e1  M=0.000 μB ∫|m|=6.947 μB
SCF iter   2: F=-15522.218599 eV  dr2=1.44e1  M=0.000 μB ∫|m|=5.811 μB
SCF iter  10: F=-15529.509818 eV  dr2=5.86e-5  M=0.000 μB ∫|m|=0.188 μB
SCF iter  19: F=-15529.511334 eV  dr2=1.14e-11  M=0.000 μB ∫|m|=0.000 μB
SCF converged after 19 iterations
Magnetization: 0.0000 μB (102.0000 up, 102.0000 down)
Absolute magnetization: 0.0000 μB (∫|ρ↑−ρ↓|, with the PAW one-centre terms)
E sigma→0 (E₀):  -15529.511334 eV

Our DFT code, spin-polarised r²SCAN, polymorph S27, seeded moments: opposed 2 (some lines and columns)
Crystal: 60 atoms, lattice volume = 466.480 Å³
Starting moments: Σ|m| = 60 μB on 60 of 60 sites
SCF iter   1: F=-15507.663241 eV  dr2=4.36e1  M=0.000 μB ∫|m|=5.973 μB
SCF iter   2: F=-15522.477049 eV  dr2=1.45e1  M=0.000 μB ∫|m|=4.917 μB
SCF iter  10: F=-15529.510251 eV  dr2=1.61e-5  M=0.000 μB ∫|m|=0.155 μB
SCF iter  18: F=-15529.511334 eV  dr2=3.06e-11  M=0.000 μB ∫|m|=0.000 μB
SCF converged after 18 iterations
Magnetization: 0.0000 μB (102.0000 up, 102.0000 down)
Absolute magnetization: 0.0000 μB (∫|ρ↑−ρ↓|, with the PAW one-centre terms)
E sigma→0 (E₀):  -15529.511334 eV

Our DFT code, spin-polarised r²SCAN, polymorph S30, seeded moments: parallel (some lines and columns)
Crystal: 40 atoms, lattice volume = 311.676 Å³
Starting moments: Σ|m| = 40 μB on 40 of 40 sites
SCF iter   1: F=-10336.585753 eV  dr2=3.36e1  M=0.000 μB ∫|m|=2.557 μB
SCF iter   2: F=-10348.259030 eV  dr2=1.07e1  M=0.000 μB ∫|m|=1.843 μB
SCF iter  10: F=-10352.979475 eV  dr2=1.90e-5  M=0.000 μB ∫|m|=0.022 μB
SCF iter  18: F=-10352.979533 eV  dr2=1.23e-11  M=0.000 μB ∫|m|=0.000 μB
SCF converged after 18 iterations
Magnetization: 0.0000 μB (68.0000 up, 68.0000 down)
Absolute magnetization: 0.0000 μB (∫|ρ↑−ρ↓|, with the PAW one-centre terms)
E sigma→0 (E₀):  -10352.979533 eV

Our DFT code, spin-polarised r²SCAN, polymorph S30, seeded moments: opposed 1 (some lines and columns)
Crystal: 40 atoms, lattice volume = 311.676 Å³
Starting moments: Σ|m| = 40 μB on 40 of 40 sites
SCF iter   1: F=-10336.697805 eV  dr2=3.19e1  M=0.000 μB ∫|m|=4.866 μB
SCF iter   2: F=-10347.490310 eV  dr2=1.06e1  M=0.000 μB ∫|m|=4.089 μB
SCF iter  10: F=-10352.977428 eV  dr2=6.71e-5  M=0.000 μB ∫|m|=0.187 μB
SCF iter  19: F=-10352.979533 eV  dr2=8.20e-12  M=0.000 μB ∫|m|=0.000 μB
SCF converged after 19 iterations
Magnetization: 0.0000 μB (68.0000 up, 68.0000 down)
Absolute magnetization: 0.0000 μB (∫|ρ↑−ρ↓|, with the PAW one-centre terms)
E sigma→0 (E₀):  -10352.979533 eV

Our DFT code, spin-polarised r²SCAN, polymorph S30, seeded moments: opposed 2 (some lines and columns)
Crystal: 40 atoms, lattice volume = 311.676 Å³
Starting moments: Σ|m| = 40 μB on 40 of 40 sites
SCF iter   1: F=-10336.640314 eV  dr2=3.22e1  M=0.000 μB ∫|m|=4.274 μB
SCF iter   2: F=-10347.630519 eV  dr2=1.06e1  M=0.000 μB ∫|m|=3.530 μB
SCF iter  10: F=-10352.977737 eV  dr2=4.55e-5  M=0.000 μB ∫|m|=0.162 μB
SCF iter  19: F=-10352.979533 eV  dr2=9.26e-12  M=0.000 μB ∫|m|=0.000 μB
SCF converged after 19 iterations
Magnetization: 0.0000 μB (68.0000 up, 68.0000 down)
Absolute magnetization: 0.0000 μB (∫|ρ↑−ρ↓|, with the PAW one-centre terms)
E sigma→0 (E₀):  -10352.979533 eV

Our DFT code, spin-polarised r²SCAN, polymorph S12, seeded moments: parallel (some lines and columns)
Crystal: 40 atoms, lattice volume = 318.001 Å³
Starting moments: Σ|m| = 40 μB on 40 of 40 sites
SCF iter   1: F=-10336.125755 eV  dr2=3.45e1  M=0.000 μB ∫|m|=2.549 μB
SCF iter   2: F=-10348.070156 eV  dr2=1.11e1  M=0.000 μB ∫|m|=1.839 μB
SCF iter   9: F=-10353.037083 eV  dr2=3.63e-5  M=0.000 μB ∫|m|=0.118 μB
SCF iter  17: F=-10353.038450 eV  dr2=5.10e-11  M=0.000 μB ∫|m|=0.000 μB
SCF converged after 17 iterations
Magnetization: 0.0000 μB (68.0000 up, 68.0000 down)
Absolute magnetization: 0.0000 μB (∫|ρ↑−ρ↓|, with the PAW one-centre terms)
E sigma→0 (E₀):  -10353.038450 eV

Our DFT code, spin-polarised r²SCAN, polymorph S12, seeded moments: opposed 1 (some lines and columns)
Crystal: 40 atoms, lattice volume = 318.001 Å³
Starting moments: Σ|m| = 40 μB on 40 of 40 sites
SCF iter   1: F=-10336.122929 eV  dr2=3.30e1  M=0.000 μB ∫|m|=4.357 μB
SCF iter   2: F=-10347.378402 eV  dr2=1.11e1  M=0.000 μB ∫|m|=3.647 μB
SCF iter  10: F=-10353.036669 eV  dr2=4.54e-5  M=0.000 μB ∫|m|=0.166 μB
SCF iter  19: F=-10353.038450 eV  dr2=5.85e-12  M=0.000 μB ∫|m|=0.000 μB
SCF converged after 19 iterations
Magnetization: 0.0000 μB (68.0000 up, 68.0000 down)
Absolute magnetization: 0.0000 μB (∫|ρ↑−ρ↓|, with the PAW one-centre terms)
E sigma→0 (E₀):  -10353.038450 eV

Our DFT code, spin-polarised r²SCAN, polymorph S12, seeded moments: opposed 2 (some lines and columns)
Crystal: 40 atoms, lattice volume = 318.001 Å³
Starting moments: Σ|m| = 40 μB on 40 of 40 sites
SCF iter   1: F=-10336.128284 eV  dr2=3.32e1  M=0.000 μB ∫|m|=3.912 μB
SCF iter   2: F=-10347.470653 eV  dr2=1.11e1  M=0.000 μB ∫|m|=3.229 μB
SCF iter  10: F=-10353.036839 eV  dr2=2.46e-5  M=0.000 μB ∫|m|=0.155 μB
SCF iter  18: F=-10353.038450 eV  dr2=1.91e-11  M=0.000 μB ∫|m|=0.000 μB
SCF converged after 18 iterations
Magnetization: 0.0000 μB (68.0000 up, 68.0000 down)
Absolute magnetization: 0.0000 μB (∫|ρ↑−ρ↓|, with the PAW one-centre terms)
E sigma→0 (E₀):  -10353.038450 eV

Our DFT code, spin-polarised r²SCAN, polymorph S20, seeded moments: parallel (some lines and columns)
Crystal: 40 atoms, lattice volume = 319.635 Å³
Starting moments: Σ|m| = 40 μB on 40 of 40 sites
SCF iter   1: F=-10335.926540 eV  dr2=3.49e1  M=0.000 μB ∫|m|=2.541 μB
SCF iter   2: F=-10347.994999 eV  dr2=1.12e1  M=0.000 μB ∫|m|=1.837 μB
SCF iter   9: F=-10353.037856 eV  dr2=4.10e-5  M=0.000 μB ∫|m|=0.119 μB
SCF iter  17: F=-10353.039257 eV  dr2=5.88e-11  M=0.000 μB ∫|m|=0.000 μB
SCF converged after 17 iterations
Magnetization: 0.0000 μB (68.0000 up, 68.0000 down)
Absolute magnetization: 0.0000 μB (∫|ρ↑−ρ↓|, with the PAW one-centre terms)
E sigma→0 (E₀):  -10353.039257 eV

Our DFT code, spin-polarised r²SCAN, polymorph S20, seeded moments: opposed 1 (some lines and columns)
Crystal: 40 atoms, lattice volume = 319.635 Å³
Starting moments: Σ|m| = 40 μB on 40 of 40 sites
SCF iter   1: F=-10335.970921 eV  dr2=3.34e1  M=0.000 μB ∫|m|=4.687 μB
SCF iter   2: F=-10347.254039 eV  dr2=1.12e1  M=0.000 μB ∫|m|=3.915 μB
SCF iter  10: F=-10353.037192 eV  dr2=6.02e-5  M=0.000 μB ∫|m|=0.183 μB
SCF iter  19: F=-10353.039257 eV  dr2=9.58e-12  M=0.000 μB ∫|m|=0.000 μB
SCF converged after 19 iterations
Magnetization: 0.0000 μB (68.0000 up, 68.0000 down)
Absolute magnetization: 0.0000 μB (∫|ρ↑−ρ↓|, with the PAW one-centre terms)
E sigma→0 (E₀):  -10353.039257 eV

Our DFT code, spin-polarised r²SCAN, polymorph S20, seeded moments: opposed 2 (some lines and columns)
Crystal: 40 atoms, lattice volume = 319.635 Å³
Starting moments: Σ|m| = 40 μB on 40 of 40 sites
SCF iter   1: F=-10336.039620 eV  dr2=3.35e1  M=0.000 μB ∫|m|=3.990 μB
SCF iter   2: F=-10347.405134 eV  dr2=1.12e1  M=0.000 μB ∫|m|=3.281 μB
SCF iter  10: F=-10353.037426 eV  dr2=2.84e-5  M=0.000 μB ∫|m|=0.165 μB
SCF iter  19: F=-10353.039257 eV  dr2=8.12e-12  M=0.000 μB ∫|m|=0.000 μB
SCF converged after 19 iterations
Magnetization: 0.0000 μB (68.0000 up, 68.0000 down)
Absolute magnetization: 0.0000 μB (∫|ρ↑−ρ↓|, with the PAW one-centre terms)
E sigma→0 (E₀):  -10353.039257 eV

Our DFT code, spin-polarised r²SCAN, polymorph S25, seeded moments: parallel (some lines and columns)
Crystal: 20 atoms, lattice volume = 153.939 Å³
Starting moments: Σ|m| = 20 μB on 20 of 20 sites
SCF iter   1: F=-5170.751654 eV  dr2=1.28e1  M=0.000 μB ∫|m|=1.298 μB
SCF iter   2: F=-5174.866150 eV  dr2=4.23e0  M=0.000 μB ∫|m|=0.936 μB
SCF iter  10: F=-5176.506775 eV  dr2=1.85e-5  M=0.000 μB ∫|m|=0.012 μB
SCF iter  18: F=-5176.506810 eV  dr2=8.91e-12  M=0.000 μB ∫|m|=0.000 μB
SCF converged after 18 iterations
Magnetization: 0.0000 μB (34.0000 up, 34.0000 down)
Absolute magnetization: 0.0000 μB (∫|ρ↑−ρ↓|, with the PAW one-centre terms)
E sigma→0 (E₀):  -5176.506810 eV

Our DFT code, spin-polarised r²SCAN, polymorph S25, seeded moments: opposed 1 (some lines and columns)
Crystal: 20 atoms, lattice volume = 153.939 Å³
Starting moments: Σ|m| = 20 μB on 20 of 20 sites
SCF iter   1: F=-5170.601261 eV  dr2=1.21e1  M=0.000 μB ∫|m|=2.474 μB
SCF iter   2: F=-5174.446658 eV  dr2=4.19e0  M=0.000 μB ∫|m|=2.064 μB
SCF iter  10: F=-5176.506623 eV  dr2=1.95e-5  M=0.000 μB ∫|m|=0.038 μB
SCF iter  19: F=-5176.506810 eV  dr2=3.54e-12  M=0.000 μB ∫|m|=0.000 μB
SCF converged after 19 iterations
Magnetization: 0.0000 μB (34.0000 up, 34.0000 down)
Absolute magnetization: 0.0000 μB (∫|ρ↑−ρ↓|, with the PAW one-centre terms)
E sigma→0 (E₀):  -5176.506810 eV

Our DFT code, spin-polarised r²SCAN, polymorph S25, seeded moments: opposed 2 (some lines and columns)
Crystal: 20 atoms, lattice volume = 153.939 Å³
Starting moments: Σ|m| = 20 μB on 20 of 20 sites
SCF iter   1: F=-5170.663440 eV  dr2=1.21e1  M=0.000 μB ∫|m|=2.425 μB
SCF iter   2: F=-5174.488889 eV  dr2=4.20e0  M=0.000 μB ∫|m|=2.005 μB
SCF iter  11: F=-5176.506783 eV  dr2=5.72e-6  M=0.000 μB ∫|m|=0.007 μB
SCF iter  20: F=-5176.506810 eV  dr2=1.35e-12  M=0.000 μB ∫|m|=0.000 μB
SCF converged after 20 iterations
Magnetization: 0.0000 μB (34.0000 up, 34.0000 down)
Absolute magnetization: 0.0000 μB (∫|ρ↑−ρ↓|, with the PAW one-centre terms)
E sigma→0 (E₀):  -5176.506810 eV

Our DFT code, spin-polarised r²SCAN, polymorph S29, seeded moments: parallel (some lines and columns)
Crystal: 40 atoms, lattice volume = 308.496 Å³
Starting moments: Σ|m| = 40 μB on 40 of 40 sites
SCF iter   1: F=-10341.294637 eV  dr2=2.59e1  M=0.000 μB ∫|m|=2.597 μB
SCF iter   2: F=-10349.669755 eV  dr2=8.55e0  M=0.000 μB ∫|m|=1.867 μB
SCF iter  10: F=-10352.977441 eV  dr2=3.83e-5  M=0.000 μB ∫|m|=0.023 μB
SCF iter  18: F=-10352.977511 eV  dr2=1.80e-11  M=0.000 μB ∫|m|=0.000 μB
SCF converged after 18 iterations
Magnetization: 0.0000 μB (68.0000 up, 68.0000 down)
Absolute magnetization: 0.0000 μB (∫|ρ↑−ρ↓|, with the PAW one-centre terms)
E sigma→0 (E₀):  -10352.977511 eV

Our DFT code, spin-polarised r²SCAN, polymorph S29, seeded moments: opposed 1 (some lines and columns)
Crystal: 40 atoms, lattice volume = 308.496 Å³
Starting moments: Σ|m| = 40 μB on 40 of 40 sites
SCF iter   1: F=-10341.135840 eV  dr2=2.44e1  M=0.000 μB ∫|m|=4.784 μB
SCF iter   2: F=-10348.900725 eV  dr2=8.47e0  M=0.000 μB ∫|m|=3.982 μB
SCF iter  10: F=-10352.977192 eV  dr2=2.75e-5  M=0.000 μB ∫|m|=0.068 μB
SCF iter  19: F=-10352.977511 eV  dr2=8.46e-12  M=0.000 μB ∫|m|=0.000 μB
SCF converged after 19 iterations
Magnetization: 0.0000 μB (68.0000 up, 68.0000 down)
Absolute magnetization: 0.0000 μB (∫|ρ↑−ρ↓|, with the PAW one-centre terms)
E sigma→0 (E₀):  -10352.977511 eV

Our DFT code, spin-polarised r²SCAN, polymorph S29, seeded moments: opposed 2 (some lines and columns)
Crystal: 40 atoms, lattice volume = 308.496 Å³
Starting moments: Σ|m| = 40 μB on 40 of 40 sites
SCF iter   1: F=-10341.110288 eV  dr2=2.46e1  M=0.000 μB ∫|m|=4.411 μB
SCF iter   2: F=-10348.990930 eV  dr2=8.47e0  M=0.000 μB ∫|m|=3.680 μB
SCF iter  10: F=-10352.977118 eV  dr2=1.77e-5  M=0.000 μB ∫|m|=0.077 μB
SCF iter  19: F=-10352.977511 eV  dr2=8.99e-12  M=0.000 μB ∫|m|=0.000 μB
SCF converged after 19 iterations
Magnetization: 0.0000 μB (68.0000 up, 68.0000 down)
Absolute magnetization: 0.0000 μB (∫|ρ↑−ρ↓|, with the PAW one-centre terms)
E sigma→0 (E₀):  -10352.977511 eV

Our DFT code, spin-polarised r²SCAN, polymorph S43, seeded moments: parallel (some lines and columns)
Crystal: 60 atoms, lattice volume = 470.260 Å³
Starting moments: Σ|m| = 60 μB on 60 of 60 sites
SCF iter   1: F=-15504.477495 eV  dr2=5.09e1  M=0.000 μB ∫|m|=3.837 μB
SCF iter   2: F=-15522.207859 eV  dr2=1.62e1  M=0.000 μB ∫|m|=2.758 μB
SCF iter  10: F=-15529.413944 eV  dr2=5.91e-5  M=0.000 μB ∫|m|=0.045 μB
SCF iter  18: F=-15529.414085 eV  dr2=2.45e-11  M=0.000 μB ∫|m|=0.000 μB
SCF converged after 18 iterations
Magnetization: 0.0000 μB (102.0000 up, 102.0000 down)
Absolute magnetization: 0.0000 μB (∫|ρ↑−ρ↓|, with the PAW one-centre terms)
E sigma→0 (E₀):  -15529.414085 eV

Our DFT code, spin-polarised r²SCAN, polymorph S43, seeded moments: opposed 1 (some lines and columns)
Crystal: 60 atoms, lattice volume = 470.260 Å³
Starting moments: Σ|m| = 60 μB on 60 of 60 sites
SCF iter   1: F=-15504.740268 eV  dr2=4.85e1  M=0.000 μB ∫|m|=6.611 μB
SCF iter   2: F=-15521.091839 eV  dr2=1.62e1  M=0.000 μB ∫|m|=5.531 μB
SCF iter  10: F=-15529.411748 eV  dr2=5.14e-5  M=0.000 μB ∫|m|=0.228 μB
SCF iter  19: F=-15529.414085 eV  dr2=9.73e-12  M=0.000 μB ∫|m|=0.000 μB
SCF converged after 19 iterations
Magnetization: 0.0000 μB (102.0000 up, 102.0000 down)
Absolute magnetization: 0.0000 μB (∫|ρ↑−ρ↓|, with the PAW one-centre terms)
E sigma→0 (E₀):  -15529.414085 eV

Our DFT code, spin-polarised r²SCAN, polymorph S43, seeded moments: opposed 2 (some lines and columns)
Crystal: 60 atoms, lattice volume = 470.260 Å³
Starting moments: Σ|m| = 60 μB on 60 of 60 sites
SCF iter   1: F=-15504.408605 eV  dr2=4.90e1  M=0.000 μB ∫|m|=6.168 μB
SCF iter   2: F=-15521.237919 eV  dr2=1.62e1  M=0.000 μB ∫|m|=5.087 μB
SCF iter  10: F=-15529.411741 eV  dr2=4.21e-5  M=0.000 μB ∫|m|=0.231 μB
SCF iter  19: F=-15529.414085 eV  dr2=1.14e-11  M=0.000 μB ∫|m|=0.000 μB
SCF converged after 19 iterations
Magnetization: 0.0000 μB (102.0000 up, 102.0000 down)
Absolute magnetization: 0.0000 μB (∫|ρ↑−ρ↓|, with the PAW one-centre terms)
E sigma→0 (E₀):  -15529.414085 eV

Our DFT code, spin-polarised r²SCAN, polymorph S5, seeded moments: parallel (some lines and columns)
Crystal: 40 atoms, lattice volume = 316.818 Å³
Starting moments: Σ|m| = 40 μB on 40 of 40 sites
SCF iter   1: F=-10336.185011 eV  dr2=3.44e1  M=0.000 μB ∫|m|=2.545 μB
SCF iter   2: F=-10348.106464 eV  dr2=1.11e1  M=0.000 μB ∫|m|=1.838 μB
SCF iter   9: F=-10353.055421 eV  dr2=4.00e-5  M=0.000 μB ∫|m|=0.123 μB
SCF iter  17: F=-10353.056923 eV  dr2=5.54e-11  M=0.000 μB ∫|m|=0.000 μB
SCF converged after 17 iterations
Magnetization: 0.0000 μB (68.0000 up, 68.0000 down)
Absolute magnetization: 0.0000 μB (∫|ρ↑−ρ↓|, with the PAW one-centre terms)
E sigma→0 (E₀):  -10353.056923 eV

Our DFT code, spin-polarised r²SCAN, polymorph S5, seeded moments: opposed 1 (some lines and columns)
Crystal: 40 atoms, lattice volume = 316.818 Å³
Starting moments: Σ|m| = 40 μB on 40 of 40 sites
SCF iter   1: F=-10336.180262 eV  dr2=3.29e1  M=0.000 μB ∫|m|=4.360 μB
SCF iter   2: F=-10347.411773 eV  dr2=1.10e1  M=0.000 μB ∫|m|=3.649 μB
SCF iter  10: F=-10353.054997 eV  dr2=4.62e-5  M=0.000 μB ∫|m|=0.172 μB
SCF iter  19: F=-10353.056923 eV  dr2=7.02e-12  M=0.000 μB ∫|m|=0.000 μB
SCF converged after 19 iterations
Magnetization: 0.0000 μB (68.0000 up, 68.0000 down)
Absolute magnetization: 0.0000 μB (∫|ρ↑−ρ↓|, with the PAW one-centre terms)
E sigma→0 (E₀):  -10353.056923 eV

Our DFT code, spin-polarised r²SCAN, polymorph S5, seeded moments: opposed 2 (some lines and columns)
Crystal: 40 atoms, lattice volume = 316.818 Å³
Starting moments: Σ|m| = 40 μB on 40 of 40 sites
SCF iter   1: F=-10336.158535 eV  dr2=3.31e1  M=0.000 μB ∫|m|=3.900 μB
SCF iter   2: F=-10347.483105 eV  dr2=1.11e1  M=0.000 μB ∫|m|=3.220 μB
SCF iter  10: F=-10353.055218 eV  dr2=2.72e-5  M=0.000 μB ∫|m|=0.158 μB
SCF iter  18: F=-10353.056923 eV  dr2=1.99e-11  M=0.000 μB ∫|m|=0.000 μB
SCF converged after 18 iterations
Magnetization: 0.0000 μB (68.0000 up, 68.0000 down)
Absolute magnetization: 0.0000 μB (∫|ρ↑−ρ↓|, with the PAW one-centre terms)
E sigma→0 (E₀):  -10353.056923 eV
